# A search for the first reaction for F1-1: CsAlSnAs2

Its self-consistent runs, the preliminary ones and those for corrections included. Energies and band edges depend on the cutoff and k-points, and different programs and functionals share no zero
| Program | Functional | Cutoff (eV) | Cell | Å³/atom | k-points | Energy (eV) | Pressure (GPa) | Largest force (eV/Å) |
| --- | --- | --- | --- | --- | --- | --- | --- | --- |
| VASP | r2scan+rvv10 (spin) | 500 | Al1As1 | 22.910 | 10 | −22.15763 |  | 0.0000 |
| VASP | r2scan+rvv10 | 600 | Al1As1 | 22.750 | 8 | −22.08535 | −0.027 | 0.0000 |
| VASP | r2scan+rvv10 | 600 | Al1As1 | 22.750 | 22 | −22.18988 | −0.251 | 0.0000 |
| VASP | r2scan+rvv10 (spin) | 500 | As4Sn4Cs4 | 37.895 | 6 | −265.41769 |  | 0.2539 |
| VASP | r2scan+rvv10 | 600 | As4Sn4Cs4 | 35.851 | 6 | −265.56772 | −0.039 | 0.0321 |
| VASP | r2scan+rvv10 | 600 | As4Sn4Cs4 | 35.851 | 16 | −265.57899 | −0.061 | 0.0299 |
| VASP | r2scan+rvv10 (spin) | 500 | Cs8Sn46 | 35.965 | 2 | −1338.89454 |  | 0.0793 |
| VASP | r2scan+rvv10 | 600 | Cs8Sn46 | 36.167 | 2 | −1339.04962 | 0.010 | 0.0070 |
| VASP | r2scan+rvv10 | 600 | Cs8Sn46 | 36.167 | 6 | −1339.31335 | 0.055 | 0.0520 |
| VASP | r2scan+rvv10 (spin) | 500 | Cs6Al4As6 | 32.156 | 6 | −282.02055 |  | 0.0911 |
| VASP | r2scan+rvv10 | 600 | Cs6Al4As6 | 31.207 | 4 | −282.06254 | 0.093 | 0.0144 |
| VASP | r2scan+rvv10 | 600 | Cs6Al4As6 | 31.207 | 18 | −282.06883 | 0.071 | 0.0161 |
| VASP | r2scan+rvv10 (spin) | 500 | Cs4Sn12As12 | 33.159 | 5 | −577.83466 |  | 0.1219 |
| VASP | r2scan+rvv10 | 600 | Cs4Sn12As12 | 31.287 | 4 | −578.16657 | 0.019 | 0.0163 |
| VASP | r2scan+rvv10 | 600 | Cs4Sn12As12 | 31.287 | 9 | −578.07374 | 0.020 | 0.0854 |
| VASP | r2scan+rvv10 (spin) | 500 | Ga1As1 | 22.824 | 10 | −26.09671 |  | 0.0000 |
| VASP | r2scan+rvv10 | 600 | Ga1As1 | 22.539 | 10 | −26.10162 | 0.023 | 0.0000 |
| VASP | r2scan+rvv10 | 600 | Ga1As1 | 22.539 | 22 | −26.15671 | −0.067 | 0.0000 |
| VASP | r2scan+rvv10 (spin) | 500 | Ga2As2 | 22.819 | 10 | −52.19203 |  | 0.0475 |
| VASP | r2scan+rvv10 | 600 | Ga2As2 | 22.532 | 10 | −52.20165 | −0.036 | 0.0053 |
| VASP | r2scan+rvv10 | 600 | Ga2As2 | 22.532 | 30 | −52.26411 | −0.039 | 0.0019 |
| VASP | r2scan+rvv10 (spin) | 500 | Ga8As8 | 21.123 | 4 | −206.73800 |  | 0.0696 |
| VASP | r2scan+rvv10 | 600 | Ga8As8 | 20.812 | 4 | −206.79050 | −0.044 | 0.0122 |
| VASP | r2scan+rvv10 | 600 | Ga8As8 | 20.812 | 15 | −206.88330 | −0.070 | 0.0323 |
| VASP | r2scan+rvv10 (spin) | 500 | Al1Ga1As2 | 22.863 | 10 | −48.31755 |  | 0.0433 |
| VASP | r2scan+rvv10 | 600 | Al1Ga1As2 | 22.690 | 8 | −48.06836 | −0.025 | 0.0013 |
| VASP | r2scan+rvv10 | 600 | Al1Ga1As2 | 22.690 | 35 | −48.32931 | −0.259 | 0.0143 |
| VASP | r2scan+rvv10 (spin) | 500 | Al4Ga2As6 | 22.900 | 10 | −140.96965 |  | 0.0518 |
| VASP | r2scan+rvv10 | 600 | Al4Ga2As6 | 22.638 | 8 | −140.89305 | −0.008 | 0.0068 |
| VASP | r2scan+rvv10 | 600 | Al4Ga2As6 | 22.638 | 27 | −141.02489 | 0.041 | 0.0174 |
| VASP | r2scan+rvv10 (spin) | 500 | Cs4Sn2As4 | 40.788 | 6 | −216.73794 |  | 0.0252 |
| VASP | r2scan+rvv10 | 600 | Cs4Sn2As4 | 39.404 | 6 | −216.74124 | −0.034 | 0.0032 |
| VASP | r2scan+rvv10 | 600 | Cs4Sn2As4 | 39.404 | 15 | −216.78085 | −0.056 | 0.0152 |
